# Excerpts of the magnetic runs: KEr3Te3Br18Cl4 (part 2 of 2)

These runs are our DFT code's, and start from VASP's structure. Unless another functional is named they are based on r²SCAN, with a Hubbard U where the polymorph has one.

The nominal charges in KEr3Te3Br18Cl4 are K +1, Er +3, Te +4, Br -1 and Cl -1.

The order that is called the lowest from here on, polymorph S619
uddudd in 100/010/001
It lies 0.001 meV a primitive cell above udduddduuduu in 200/010/001, and is taken because a near-tie goes to the earlier supercell in a fixed list, and to parallel spins.

Heisenberg fit, E = −Σ J s·s′ over pairs of unit spins within 9.5 Å, polymorph S619: 34 orders, rms energy 0.230 meV, rms miss of an order that is left out 0.023 meV
pair   distance (Å)  pairs a cell  J (meV)         error (meV)
Er–Er  3.85–3.88     2             -0.067          0.002
Er–Er  4.24–4.25     2             -0.053          0.002
Er–Er  4.41–4.44     2             0.025           0.002
Er–Er  4.67–4.69     2             0.046           0.002
Er–Er  6.95–6.95     1             not determined
Er–Er  7.03–7.03     1             not determined
Er–Er  7.33–7.33     1             not determined
Er–Er  7.41–7.41     1             not determined
Er–Er  7.89–7.92     2             not determined
Er–Er  8.59–8.59     1             not determined
Er–Er  8.68–8.72     3             not determined
Er–Er  8.76–8.76     1             not determined
Er–Er  8.85–8.85     1             not determined
Er–Er  8.93–8.94     2             not determined
Er–Er  9.48–9.48     1             not determined

Our DFT code, HSE06, polymorph S619, the lowest order, run in supercell 100/011/002
Crystal: 116 atoms, lattice volume = 4014.399 Å³
Magnetization: -12.0000 μB (548.0000 up, 560.0000 down)
Absolute magnetization: 36.4443 μB (∫|ρ↑−ρ↓|, with the PAW one-centre terms)
E sigma→0 (E₀):  -452953.588250 eV

Our DFT code, HSE06, polymorph S619, a rival (uduuuddudddu in 100/011/002), run in supercell 100/011/002
Crystal: 116 atoms, lattice volume = 4014.399 Å³
Magnetization: 0.0000 μB (554.0000 up, 554.0000 down)
Absolute magnetization: 36.4449 μB (∫|ρ↑−ρ↓|, with the PAW one-centre terms)
E sigma→0 (E₀):  -452953.588250 eV

That rival above the lowest order, polymorph S619. It is the closest among the orders that fit one supercell with the lowest, kept their moments before the hybrid and differ from it in the fitted pairs' alignments. The hybrid's difference is rounded to a hundredth of a meV
functional  meV a primitive cell
r²SCAN+U    0.000
HSE06       0.000
other orders that lie below that rival in r²SCAN+U and weren't run in HSE06: 1, the nearest within 0.001 meV of the lowest



The lowest order after its own relaxation in r²SCAN+U+D4, polymorph S619
state         atoms  volume (Å³ an atom)  space group  E (eV)         gap (eV)  moments (μB)
lowest order  58     34.607               P1           -226940.01172  2.576     Er +3.00,-3.00,-3.00,+3.00,-3.00,-3.00



Our DFT code, the run with spin–orbit coupling, polymorph S619. Fully relativistic potentials give this energy a zero of its own.
  R²SCAN+U gives a shell that isn't half full too little orbital moment, in an f shell by several times, so its orbital and total
  moments here are unreliable
Magnetization: |M| = 5.9022 μB,  M = (-5.9022, +0.0014, -0.0010) μB
E sigma→0 (E₀):  -226607.410295 eV
--- Hubbard shell moments (per corrected site; Tr N in electrons; μ in μ_B) ---
  shell 0 (Er): Tr N=10.9935  μ_S=(+2.9070, -0.0000, -0.0000)  μ_L=(+0.9817, +0.0019, +0.0016)  μ=(+3.8886, +0.0019, +0.0016)
  shell 1 (Er): Tr N=10.9924  μ_S=(-2.9076, +0.0000, -0.0002)  μ_L=(-0.9800, +0.0002, -0.0026)  μ=(-3.8876, +0.0003, -0.0028)
  shell 2 (Er): Tr N=10.9913  μ_S=(-2.9083, +0.0001, -0.0001)  μ_L=(-0.9802, +0.0018, -0.0032)  μ=(-3.8886, +0.0020, -0.0034)
  shell 3 (Er): Tr N=10.9922  μ_S=(+2.9076, +0.0003, -0.0001)  μ_L=(+0.9757, +0.0010, +0.0003)  μ=(+3.8834, +0.0012, +0.0002)
  shell 4 (Er): Tr N=10.9923  μ_S=(-2.9075, +0.0001, -0.0002)  μ_L=(-0.9789, +0.0007, -0.0032)  μ=(-3.8864, +0.0008, -0.0035)
  (the other shells' lines are left out)

Our DFT code, high-frequency dielectric tensor by linear response in HSE06, polymorph S619, and the hybrid's share of exact exchange
  3.653   -0.014    0.034
 -0.014    3.749   -0.104
  0.034   -0.104    3.511
3 / trace = 3 / 10.914 = 0.275
Our DFT code warned that the k-mesh looks too coarse for this response.

On the structure relaxed in r2SCAN+EpsX+D4, polymorph S619 (58 atoms, P1, 34.339 Å³ an atom). The gaps are between the points of a coarse k-mesh, and so are upper limits
method and order                E (eV)         gap (eV)  net moment (μB)  moments (μB)
r2SCAN+EpsX+D4, lowest order    -226892.64126  4.441     -6.0             Er +3.00,-3.01,-3.01,+3.00,-3.01,-3.01
r2SCAN+EpsX+D4, parallel spins  -226892.64084  4.441     18.0             Er +3.00,+3.01,+3.01,+3.00,+3.01,+3.01
HSE06+D4, lowest order          -226488.87098  3.423     -6.0             Er +2.99,-2.99,-2.99,+2.99,-2.99,-2.99

The lowest order's own cell after that relaxation, and its moments over 0.3 μB, polymorph S619
a =  10.6988  -0.0174   0.0243  (Å; length 10.699)
b =   2.8320  12.8549   0.0096  (Å; length 13.163)
c =   1.1314   3.2504  14.4798  (Å; length 14.883)
element  fractional position   moment (μB)
Er       0.4400 0.3317 0.9186  +3.00
Er       0.6057 0.5751 0.8635  -3.01
Er       0.5634 0.4083 0.1547  -3.01
Er       0.4514 0.8431 0.4023  +3.00
Er       0.6177 0.0796 0.3653  -3.01
Er       0.5469 0.9038 0.6536  -3.01

Starting structure, polymorph S620, as r²SCAN+rVV10 relaxed it
atoms  volume (Å³ an atom)
58     34.958

Our DFT code, linear response in r²SCAN+U, polymorph S620, in a first state, with U in = Er 4.0 eV, cell repeated 1×1×1
Crystal: 58 atoms, lattice volume = 2027.564 Å³
The response gave no U.

Our DFT code, linear response in r²SCAN+U, polymorph S620, in the lowest state of the search below, with U in = Er 4.0 eV, cell repeated 1×1×1
Crystal: 58 atoms, lattice volume = 2027.564 Å³
Er (atom 52 and its equivalents): n₀ = 10.9942, χ₀ = -0.0159 eV⁻¹, χ = -0.0159 eV⁻¹, U = 0.176 eV
Er (atom 53 and its equivalents): n₀ = 10.9947, χ₀ = -0.0162 eV⁻¹, χ = -0.0161 eV⁻¹, U = 0.269 eV
Er (atom 54 and its equivalents): n₀ = 10.9957, χ₀ = -0.0158 eV⁻¹, χ = -0.0157 eV⁻¹, U = 0.259 eV
Er (atom 55 and its equivalents): n₀ = 10.9945, χ₀ = -0.0162 eV⁻¹, χ = -0.0161 eV⁻¹, U = 0.231 eV
Er (atom 56 and its equivalents): n₀ = 10.9940, χ₀ = -0.0162 eV⁻¹, χ = -0.0161 eV⁻¹, U = 0.213 eV
Er (atom 57 and its equivalents): n₀ = 10.9944, χ₀ = -0.0149 eV⁻¹, χ = -0.0149 eV⁻¹, U = 0.283 eV

Mean energy of the shell's filled levels (eV), polymorph S620, and the U at which r²SCAN+U meets HSE06: U in + (HSE06 − at U in) / (at U in + 1 − at U in)
element  measured from                       HSE06   at U in  at U in + 1  U (eV)
Er       the mean of the filled Br p levels  -4.019  -4.077   -4.642       3.9

U by element, polymorph S620. The U used comes from the state before the last search, as the mean over that element's sites, and the last column is how far it moves when recalculated in that search's lowest state
element  U used (eV)  from                           change (eV)
Er       4.0          not calculated: a trial value  -0.1

Occupation-matrix control in r²SCAN+U, polymorph S620, Er with 11 electrons: 63 of 63 starts converged (its two orbital bases give 63 distinct high-spin fillings), and the lowest 10 are listed.
  
start                                                                        above lowest (eV an ion)  gap (eV)  moments (μB)
↑ x3 y3 z3 x(y2-z2) y(z2-x2) z(x2-y2) xyz, ↓ x3 y(z2-x2) z(x2-y2) xyz        0.0000                    2.34      Er |m| 2.99 to 3.00
↑ x3 y3 z3 x(y2-z2) y(z2-x2) z(x2-y2) xyz, ↓ y3 x(y2-z2) z(x2-y2) xyz        0.0000                    2.34      Er |m| 2.99 to 3.00
↑ z3 xz2 yz2 z(x2-y2) xyz x(x2-3y2) y(3x2-y2), ↓ z3 xz2 z(x2-y2) xyz         0.0003                    2.34      Er |m| 2.99 to 3.00
↑ z3 xz2 yz2 z(x2-y2) xyz x(x2-3y2) y(3x2-y2), ↓ z3 xz2 yz2 y(3x2-y2)        0.0005                    2.34      Er |m| 2.99 to 3.00
↑ z3 xz2 yz2 z(x2-y2) xyz x(x2-3y2) y(3x2-y2), ↓ z3 yz2 x(x2-3y2) y(3x2-y2)  0.0005                    2.34      Er |m| 2.99 to 3.00
↑ z3 xz2 yz2 z(x2-y2) xyz x(x2-3y2) y(3x2-y2), ↓ z3 xz2 yz2 x(x2-3y2)        0.0006                    2.34      Er |m| 2.99 to 3.00
↑ x3 y3 z3 x(y2-z2) y(z2-x2) z(x2-y2) xyz, ↓ x3 y3 z3 y(z2-x2)               0.0006                    2.34      Er |m| 2.99 to 3.00
↑ x3 y3 z3 x(y2-z2) y(z2-x2) z(x2-y2) xyz, ↓ x3 y3 z3 z(x2-y2)               0.0006                    2.34      Er |m| 2.99 to 3.00
↑ z3 xz2 yz2 z(x2-y2) xyz x(x2-3y2) y(3x2-y2), ↓ z3 yz2 z(x2-y2) xyz         0.0218                    2.34      Er |m| 3.00 to 3.00
↑ z3 xz2 yz2 z(x2-y2) xyz x(x2-3y2) y(3x2-y2), ↓ xz2 z(x2-y2) xyz y(3x2-y2)  0.0311                    2.34      Er |m| 3.00 to 3.00

The routes to the ground state at that U, polymorph S620. Each is named for its start, which the run is free to leave. The fillings tried have the nominal charge's count of electrons, or one within an electron of it. Where none of them beat the state that the search began with, an element's lowest filling is that state's
route                          E (eV)         gap (eV)  moments (μB)
lowest of all                  -226935.54961  2.342     Er +2.99,+3.00,-2.99,-2.99,+3.00,+2.99
each element's lowest filling  -226935.54892  2.342     Er +2.99,+3.00,+2.99,+2.99,+3.00,+2.99
Our code's search              -226935.54961  2.342     Er +2.99,+3.00,-2.99,-2.99,+3.00,+2.99
U-ramping                      not converged            none

Unlike fillings after relaxation of the cell and atoms in r²SCAN+U+D4, polymorph S620. The spin orders are calculated on filling 1
state      atoms  volume (Å³ an atom)  space group  E (eV)         gap (eV)  moments (μB)
filling 1  58     35.939               P1           -226940.39815  2.373     Er +2.99,+3.00,+2.99,+2.99,+3.00,+3.00
filling 2  58     35.929               P1           -226940.39528  2.371     Er +3.00,+3.00,+2.99,+2.99,+3.00,+3.00

The primitive cell to which the supercells and wavevectors below refer, and its spins, polymorph S620
a =   6.9420  -0.0052   0.0188  (Å; length 6.942)
b =   0.9265  15.5480   0.0012  (Å; length 15.576)
c =   2.7128   0.1297  19.3188  (Å; length 19.509)
element  fractional position   moment (μB)
Er       0.7953 0.1226 0.8393  +3.00
Er       0.2526 0.3740 0.3302  +3.00
Er       0.5946 0.5916 0.5822  +2.99
Er       0.1634 0.8859 0.0983  +2.99
Er       0.7019 0.9653 0.0071  +3.00
Er       0.1360 0.5188 0.4995  +3.00

Collinear spin orders in r²SCAN+U, polymorph S620, with the occupation matrices held (which in tests changed such energies by up to about a third): the lowest 14 of 38, each against parallel spins in its own supercell (rows of the matrix on the primitive cell)
supercell    spins         above parallel (meV a primitive cell)  gap (eV)
100/010/001  uuuudd        -0.734                                 2.35
100/010/001  uddudu        -0.731                                 2.35
100/020/001  uuududdddudu  -0.731                                 2.35
100/020/001  uddduuduuudd  -0.730                                 2.35
101/010/002  uuuuddduuudd  -0.721                                 2.31
100/010/001  uududu        -0.709                                 2.35
100/010/002  uddududuudud  -0.709                                 2.35
100/010/001  uuudud        -0.708                                 2.35
100/011/002  uddduuduuudd  -0.707                                 2.35
100/011/002  uuududdddudu  -0.707                                 2.35
100/010/001  uddduu        -0.706                                 2.35
100/010/001  uudduu        -0.683                                 2.35
100/010/001  ududud        -0.679                                 2.35
101/011/002  uududddduduu  -0.436                                 2.31

The order that is called the lowest from here on, polymorph S620
uuuudd in 100/010/001


Our DFT code, HSE06, polymorph S620, the lowest order, run in supercell 100/010/001
Crystal: 58 atoms, lattice volume = 2084.456 Å³
Magnetization: 6.0000 μB (280.0000 up, 274.0000 down)
Absolute magnetization: 18.1948 μB (∫|ρ↑−ρ↓|, with the PAW one-centre terms)
E sigma→0 (E₀):  -226477.547632 eV

Our DFT code, HSE06, polymorph S620, a rival (uddudu in 100/010/001), run in supercell 100/010/001
Crystal: 58 atoms, lattice volume = 2084.456 Å³
Magnetization: 0.0000 μB (277.0000 up, 277.0000 down)
Absolute magnetization: 18.1949 μB (∫|ρ↑−ρ↓|, with the PAW one-centre terms)
E sigma→0 (E₀):  -226477.547638 eV

That rival above the lowest order, polymorph S620. It is the closest among the orders that fit one supercell with the lowest, kept their moments before the hybrid and differ from it in the fitted pairs' alignments. The hybrid's difference is rounded to a hundredth of a meV
functional  meV a primitive cell
r²SCAN+U    0.003
HSE06       -0.010



The lowest order after its own relaxation in r²SCAN+U+D4, polymorph S620
state         atoms  volume (Å³ an atom)  space group  E (eV)         gap (eV)  moments (μB)
lowest order  58     35.939               P1           -226940.39891  2.373     Er +2.99,+3.00,+2.99,+2.99,-3.00,-3.00



Our DFT code, the run with spin–orbit coupling, polymorph S620. Fully relativistic potentials give this energy a zero of its own.
  R²SCAN+U gives a shell that isn't half full too little orbital moment, in an f shell by several times, so its orbital and total
  moments here are unreliable
Magnetization: |M| = 11.8045 μB,  M = (+11.8045, +0.0003, -0.0002) μB
E sigma→0 (E₀):  -226608.016904 eV
--- Hubbard shell moments (per corrected site; Tr N in electrons; μ in μ_B) ---
  shell 0 (Er): Tr N=10.9943  μ_S=(+2.9067, +0.0000, -0.0001)  μ_L=(+0.9758, +0.0009, -0.0031)  μ=(+3.8825, +0.0009, -0.0032)
  shell 1 (Er): Tr N=10.9947  μ_S=(+2.9064, +0.0001, -0.0000)  μ_L=(+0.9739, +0.0025, -0.0001)  μ=(+3.8803, +0.0026, -0.0001)
  shell 2 (Er): Tr N=10.9957  μ_S=(+2.9052, +0.0000, +0.0000)  μ_L=(+0.9800, +0.0003, -0.0002)  μ=(+3.8853, +0.0003, -0.0002)
  shell 3 (Er): Tr N=10.9936  μ_S=(+2.9068, +0.0002, -0.0001)  μ_L=(+0.9761, +0.0032, -0.0026)  μ=(+3.8829, +0.0034, -0.0027)
  shell 4 (Er): Tr N=10.9938  μ_S=(+2.9071, +0.0001, -0.0001)  μ_L=(+0.9793, +0.0014, -0.0019)  μ=(+3.8864, +0.0014, -0.0020)
  (the other shells' lines are left out)

Our DFT code, high-frequency dielectric tensor by linear response in HSE06, polymorph S620, and the hybrid's share of exact exchange
  3.580   -0.015    0.068
 -0.015    3.273    0.001
  0.068    0.001    3.485
3 / trace = 3 / 10.338 = 0.29
Our DFT code warned that the k-mesh looks too coarse for this response.

On the structure relaxed in r2SCAN+EpsX+D4, polymorph S620 (58 atoms, P1, 35.618 Å³ an atom). The gaps are between the points of a coarse k-mesh, and so are upper limits
method and order                E (eV)         gap (eV)  net moment (μB)  moments (μB)
r2SCAN+EpsX+D4, lowest order    -226890.30492  4.128     6.0              Er +3.00,+3.00,+3.00,+3.00,-3.00,-3.00
r2SCAN+EpsX+D4, parallel spins  -226890.30442  4.128     18.0             Er +3.00,+3.00,+3.00,+3.00,+3.00,+3.00
HSE06+D4, lowest order          -226489.14402  3.075     6.0              Er +2.99,+2.99,+2.99,+2.99,-2.99,-2.99

The lowest order's own cell after that relaxation, and its moments over 0.3 μB, polymorph S620
a =   6.9377  -0.0014   0.0023  (Å; length 6.938)
b =   0.9344  15.4289   0.0002  (Å; length 15.457)
c =   2.6651   0.1317  19.3005  (Å; length 19.484)
element  fractional position   moment (μB)
Er       0.7920 0.1240 0.8387  +3.00
Er       0.2509 0.3728 0.3290  +3.00
Er       0.5940 0.5917 0.5832  +3.00
Er       0.1651 0.8857 0.0993  +3.00
Er       0.7018 0.9652 0.0068  -3.00
Er       0.1350 0.5178 0.4994  -3.00

Starting structure, polymorph S628, as r²SCAN+rVV10 relaxed it
atoms  volume (Å³ an atom)
29     33.990

Our DFT code, linear response in r²SCAN+U, polymorph S628, in a first state, with U in = Er 4.0 eV, cell repeated 1×1×1
Crystal: 29 atoms, lattice volume = 985.700 Å³
The response gave no U.

Mean energy of the shell's filled levels (eV), polymorph S628, and the U at which r²SCAN+U meets HSE06: U in + (HSE06 − at U in) / (at U in + 1 − at U in)
element  measured from                       HSE06   at U in  at U in + 1  U (eV)
Er       the mean of the filled Br p levels  -4.061  -4.127   -4.686       3.88

Our DFT code, linear response in r²SCAN+U, polymorph S628, in the lowest state of the search below, with U in = Er 3.88 eV, cell repeated 1×1×1
Crystal: 29 atoms, lattice volume = 985.700 Å³
Er (atom 26 and its equivalents): n₀ = 10.9942, χ₀ = -0.0166 eV⁻¹, χ = -0.0166 eV⁻¹, U = 0.134 eV
Er (atom 27 and its equivalents): n₀ = 10.9929, χ₀ = -0.0156 eV⁻¹, χ = -0.0156 eV⁻¹, U = 0.129 eV
Er (atom 28 and its equivalents): n₀ = 10.9922, χ₀ = -0.0159 eV⁻¹, χ = -0.0159 eV⁻¹, U = 0.205 eV

Mean energy of the shell's filled levels (eV), polymorph S628, and the U at which r²SCAN+U meets HSE06: U in + (HSE06 − at U in) / (at U in + 1 − at U in)
element  measured from                       HSE06   at U in  at U in + 1  U (eV)
Er       the mean of the filled Br p levels  -4.061  -4.049   -4.614       3.9

U by element, polymorph S628. The U used comes from the state before the last search, as the mean over that element's sites, and the last column is how far it moves when recalculated in that search's lowest state
element  U used (eV)  from              change (eV)
Er       3.88         matched to HSE06  0.02

Occupation-matrix control in r²SCAN+U, polymorph S628, Er with 11 electrons: 63 of 63 starts converged, and the lowest 12 end within 1 meV an ion of each other.
  
above lowest (eV an ion)  gap (eV)  moments (μB)
0.0000                    2.61      Er |m| 3.00 to 3.00

The routes to the ground state at that U, polymorph S628. Each is named for its start, which the run is free to leave. The fillings tried have the nominal charge's count of electrons, or one within an electron of it. Where none of them beat the state that the search began with, an element's lowest filling is that state's
route                          E (eV)         gap (eV)  moments (μB)
lowest of all                  -113467.5667   2.607     Er +3.00,+3.00,+3.00
each element's lowest filling  -113467.5667   2.607     Er +3.00,+3.00,+3.00
Our code's search              -113463.72559  0.922     Er +3.00,-1.00,+1.00
U-ramping                      not converged            none

Unlike fillings after relaxation of the cell and atoms in r²SCAN+U+D4, polymorph S628. The spin orders are calculated on filling 2
state      atoms  volume (Å³ an atom)  space group  E (eV)         gap (eV)  moments (μB)
filling 1  29     34.752               P1           -113470.05429  2.62      Er +3.00,+3.00,+3.00
filling 2  29     34.753               P1           -113470.05429  2.62      Er +3.00,+3.00,+3.00

The primitive cell to which the supercells and wavevectors below refer, and its spins, polymorph S628
a =   8.6289   0.0167  -0.0367  (Å; length 8.629)
b =  -1.0882  10.8308   0.0226  (Å; length 10.885)
c =  -1.6488  -2.2793  10.7849  (Å; length 11.146)
element  fractional position   moment (μB)
Er       0.4304 0.5569 0.2580  +3.00
Er       0.7251 0.3944 0.4538  +3.00
Er       0.2586 0.4459 0.5651  +3.00

Collinear spin orders in r²SCAN+U, polymorph S628, with the occupation matrices held (which in tests changed such energies by up to about a third): the lowest 14 of 22, each against parallel spins in its own supercell (rows of the matrix on the primitive cell)
supercell    spins   above parallel (meV a primitive cell)  gap (eV)
100/010/001  udd     -0.205                                 2.62
100/020/001  uddduu  -0.205                                 2.62
100/011/002  uddduu  -0.204                                 2.62
200/010/001  uddduu  -0.126                                 2.62
101/010/002  uddduu  -0.123                                 2.62
101/011/002  uddduu  -0.123                                 2.62
200/010/001  uudddu  -0.098                                 2.62
101/010/002  uudddu  -0.097                                 2.62
101/011/002  uudddu  -0.096                                 2.62
101/011/002  ududud  -0.063                                 2.62
101/010/002  ududud  -0.063                                 2.62
200/010/001  ududud  -0.062                                 2.62
100/010/001  uud     -0.028                                 2.62
100/020/001  uudddu  -0.027                                 2.63

The order that is called the lowest from here on, polymorph S628
udd in 100/010/001

Heisenberg fit, E = −Σ J s·s′ over pairs of unit spins within 9.5 Å, polymorph S628: 22 orders, rms energy 0.101 meV, rms miss of an order that is left out 0.001 meV
pair   distance (Å)  pairs a cell  J (meV)  error (meV)
Er–Er  3.87–3.87     1             -0.037   0.000
Er–Er  4.26–4.26     1             -0.059   0.000
Er–Er  4.45–4.45     1             0.014    0.000
Er–Er  4.53–4.53     1             0.037    0.000
Er–Er  6.95–6.95     1             -0.000   0.000
Er–Er  7.48–7.48     1             -0.001   0.000
Er–Er  7.75–7.75     1             -0.005   0.000
Er–Er  8.63–8.63     3             -0.001   0.000
Er–Er  8.98–8.98     1             0.000    0.000

Our DFT code, HSE06, polymorph S628, the lowest order, run in supercell 100/011/002
Crystal: 58 atoms, lattice volume = 2015.668 Å³
Magnetization: -6.0000 μB (274.0000 up, 280.0000 down)
Absolute magnetization: 18.2276 μB (∫|ρ↑−ρ↓|, with the PAW one-centre terms)
E sigma→0 (E₀):  -226476.892772 eV

Our DFT code, HSE06, polymorph S628, a rival (uddduu in 100/011/002), run in supercell 100/011/002
Crystal: 58 atoms, lattice volume = 2015.668 Å³
Magnetization: 0.0000 μB (277.0000 up, 277.0000 down)
Absolute magnetization: 18.2270 μB (∫|ρ↑−ρ↓|, with the PAW one-centre terms)
E sigma→0 (E₀):  -226476.892771 eV

That rival above the lowest order, polymorph S628. It is the closest among the orders that fit one supercell with the lowest, kept their moments before the hybrid and differ from it in the fitted pairs' alignments. The hybrid's difference is rounded to a hundredth of a meV
functional  meV a primitive cell
r²SCAN+U    0.001
HSE06       0.000
other orders that lie below that rival in r²SCAN+U and weren't run in HSE06: 1, the nearest within 0.000 meV of the lowest

Classical Monte Carlo on the fitted couplings, without anisotropy, polymorph S628. The order parameter m is the root of the spins' share in their strongest wavevector, and the other columns are the largest cell's. χ is from the net moment's mean square with nothing subtracted, so in a cell with a net moment it grows with the cell
T (K)   m, 288 spins  m, 864 spins  m, 3600 spins  C (k_B a spin)  χ (μB/T a spin)  net moment / saturation  wavevector
0.0121  0.749         0.819         0.728          1.13            237              0.018                    0 0.5 0
0.016   0.722         0.705         0.690          1.07            204              0.021                    0 0.5 0
0.0213  0.659         0.632         0.605          0.92            259              0.026                    0 0.5 0
0.0282  0.581         0.493         0.491          1.04            688              0.050                    0 0.4 0
0.0374  0.512         0.396         0.357          0.82            221              0.032                    0 0.4 0
0.0497  0.440         0.327         0.226          1.24            106              0.026                    0 0.5 0.1
0.066   0.427         0.299         0.188          1.01            67.8             0.023                    0 0.4 0.1
0.0875  0.385         0.272         0.148          1.01            56.5             0.024                    0 0.5 0.1

Peaks in that Monte Carlo, polymorph S628
spins  peak of m's variance (K)  maximum of smoothed C (K)  its height (k_B a spin)
288    0.02                      0.016                      1.10
864    0.03                      0.101                      1.11
3600   0.04                      0.0497                     1.12
peak of m's variance for 8 sets of couplings drawn from the fit's errors, each cooled through half as many temperatures, 288 spins (K): 0.03, 0.03, 0.03, 0.03, 0.02, 0.03, 0.03, 0.03
their standard deviation (K): 0.0
m at the lowest temperature (0.0091 K), from the smallest cell to the largest: 0.891, 0.833, 0.870
the largest cell's strongest wavevector at the 21 temperatures below the peak: 0 0.5 0 at 14; 0 0.4 0 at 6; 0 0.3 0 at 1
its highest m there: 0.877

The lowest order after its own relaxation in r²SCAN+U+D4, polymorph S628
state         atoms  volume (Å³ an atom)  space group  E (eV)        gap (eV)  moments (μB)
lowest order  29     34.753               P1           -113470.0545  2.618     Er +3.00,-3.00,-3.00



Our DFT code, the run with spin–orbit coupling, polymorph S628. Fully relativistic potentials give this energy a zero of its own.
  R²SCAN+U gives a shell that isn't half full too little orbital moment, in an f shell by several times, so its orbital and total
  moments here are unreliable
Magnetization: |M| = 2.9507 μB,  M = (-2.9507, +0.0001, +0.0000) μB
E sigma→0 (E₀):  -113303.773291 eV
--- Hubbard shell moments (per corrected site; Tr N in electrons; μ in μ_B) ---
  shell 0 (Er): Tr N=10.9929  μ_S=(+2.9071, +0.0000, +0.0001)  μ_L=(+0.9772, +0.0009, -0.0008)  μ=(+3.8843, +0.0009, -0.0007)
  shell 1 (Er): Tr N=10.9925  μ_S=(-2.9073, +0.0001, -0.0001)  μ_L=(-0.9742, +0.0013, -0.0013)  μ=(-3.8815, +0.0015, -0.0014)
  shell 2 (Er): Tr N=10.9916  μ_S=(-2.9080, -0.0001, -0.0000)  μ_L=(-0.9762, -0.0034, +0.0004)  μ=(-3.8842, -0.0034, +0.0004)

Our DFT code, high-frequency dielectric tensor by linear response in HSE06, polymorph S628, and the hybrid's share of exact exchange
  3.716    0.017    0.186
  0.018    3.651    0.024
  0.186    0.024    3.752
3 / trace = 3 / 11.120 = 0.27
Our DFT code warned that the k-mesh looks too coarse for this response.

On the last structure of an unfinished relaxation in r2SCAN+EpsX+D4, polymorph S628 (29 atoms, P1, 34.753 Å³ an atom). The gaps are between the points of a coarse k-mesh, and so are upper limits
method and order                E (eV)         gap (eV)  net moment (μB)  moments (μB)
r2SCAN+EpsX+D4, lowest order    -113446.67612  4.182     -3.0             Er +3.01,-3.01,-3.01
r2SCAN+EpsX+D4, parallel spins  -113446.67595  4.184     9.0              Er +3.01,+3.01,+3.01
HSE06+D4, lowest order          -113244.43712  3.212     -3.0             Er +2.99,-2.99,-2.99
that relaxation stopped before moving the cell or any atom, so this isn't the hybrid's own structure

The lowest order's own cell after that relaxation, and its moments over 0.3 μB, polymorph S628
a =   8.6289   0.0167  -0.0367  (Å; length 8.629)
b =  -1.0882  10.8308   0.0226  (Å; length 10.885)
c =  -1.6488  -2.2793  10.7849  (Å; length 11.146)
element  fractional position   moment (μB)
Er       0.4304 0.5569 0.2580  +3.01
Er       0.7251 0.3944 0.4538  -3.00
Er       0.2586 0.4459 0.5651  -3.01

Starting structure, polymorph S639, as r²SCAN+rVV10 relaxed it
atoms  volume (Å³ an atom)
58     34.458

Our DFT code, linear response in r²SCAN+U, polymorph S639, in a first state, with U in = Er 4.0 eV, cell repeated 1×1×1
Crystal: 58 atoms, lattice volume = 1998.578 Å³
The response gave no U.

Mean energy of the shell's filled levels (eV), polymorph S639, and the U at which r²SCAN+U meets HSE06: U in + (HSE06 − at U in) / (at U in + 1 − at U in)
element  measured from                       HSE06   at U in  at U in + 1  U (eV)
Er       the mean of the filled Br p levels  -3.848  -3.908   -4.469       3.89

Our DFT code, linear response in r²SCAN+U, polymorph S639, in the lowest state of the search below, with U in = Er 3.89 eV, cell repeated 1×1×1
Crystal: 58 atoms, lattice volume = 1998.578 Å³
Er (atom 52 and its equivalents): n₀ = 10.9943, χ₀ = -0.0166 eV⁻¹, χ = -0.0166 eV⁻¹, U = 0.206 eV
Er (atom 53 and its equivalents): n₀ = 10.9934, χ₀ = -0.0155 eV⁻¹, χ = -0.0154 eV⁻¹, U = 0.340 eV
Er (atom 54 and its equivalents): n₀ = 10.9931, χ₀ = -0.0157 eV⁻¹, χ = -0.0157 eV⁻¹, U = 0.286 eV
Er (atom 55 and its equivalents): n₀ = 10.9935, χ₀ = -0.0159 eV⁻¹, χ = -0.0159 eV⁻¹, U = 0.172 eV
Er (atom 56 and its equivalents): n₀ = 10.9963, χ₀ = -0.0165 eV⁻¹, χ = -0.0164 eV⁻¹, U = 0.252 eV
Er (atom 57 and its equivalents): n₀ = 10.9947, χ₀ = -0.0162 eV⁻¹, χ = -0.0162 eV⁻¹, U = 0.124 eV

Mean energy of the shell's filled levels (eV), polymorph S639, and the U at which r²SCAN+U meets HSE06: U in + (HSE06 − at U in) / (at U in + 1 − at U in)
element  measured from                       HSE06   at U in  at U in + 1  U (eV)
Er       the mean of the filled Br p levels  -3.848  -3.84    -4.403       3.9

U by element, polymorph S639. The U used comes from the state before the last search, as the mean over that element's sites, and the last column is how far it moves when recalculated in that search's lowest state
element  U used (eV)  from              change (eV)
Er       3.89         matched to HSE06  0.01

Occupation-matrix control in r²SCAN+U, polymorph S639, Er with 11 electrons: 63 of 63 starts converged (its two orbital bases give 63 distinct high-spin fillings), and the lowest 10 are listed.
  
start                                                                        above lowest (eV an ion)  gap (eV)  moments (μB)
↑ x3 y3 z3 x(y2-z2) y(z2-x2) z(x2-y2) xyz, ↓ x3 y3 z3 y(z2-x2)               0.0000                    2.58      Er |m| 2.99 to 3.00
↑ z3 xz2 yz2 z(x2-y2) xyz x(x2-3y2) y(3x2-y2), ↓ z3 xz2 yz2 z(x2-y2)         0.0001                    2.58      Er |m| 2.99 to 3.00
↑ x3 y3 z3 x(y2-z2) y(z2-x2) z(x2-y2) xyz, ↓ x3 y3 z3 z(x2-y2)               0.0001                    2.58      Er |m| 2.99 to 3.00
↑ x3 y3 z3 x(y2-z2) y(z2-x2) z(x2-y2) xyz, ↓ y3 x(y2-z2) z(x2-y2) xyz        0.0002                    2.58      Er |m| 2.99 to 3.00
↑ x3 y3 z3 x(y2-z2) y(z2-x2) z(x2-y2) xyz, ↓ z3 x(y2-z2) y(z2-x2) xyz        0.0003                    2.58      Er |m| 2.99 to 3.00
↑ z3 xz2 yz2 z(x2-y2) xyz x(x2-3y2) y(3x2-y2), ↓ z3 xz2 yz2 x(x2-3y2)        0.0003                    2.58      Er |m| 2.99 to 3.00
↑ z3 xz2 yz2 z(x2-y2) xyz x(x2-3y2) y(3x2-y2), ↓ z3 xz2 yz2 y(3x2-y2)        0.0009                    2.58      Er |m| 2.99 to 3.00
↑ z3 xz2 yz2 z(x2-y2) xyz x(x2-3y2) y(3x2-y2), ↓ xz2 z(x2-y2) xyz y(3x2-y2)  0.0266                    2.58      Er |m| 3.00 to 3.00
↑ z3 xz2 yz2 z(x2-y2) xyz x(x2-3y2) y(3x2-y2), ↓ z3 xz2 xyz y(3x2-y2)        0.0267                    2.58      Er |m| 3.00 to 3.00
↑ z3 xz2 yz2 z(x2-y2) xyz x(x2-3y2) y(3x2-y2), ↓ yz2 z(x2-y2) xyz x(x2-3y2)  0.0274                    2.58      Er |m| 3.00 to 3.00

The routes to the ground state at that U, polymorph S639. Each is named for its start, which the run is free to leave. The fillings tried have the nominal charge's count of electrons, or one within an electron of it. Where none of them beat the state that the search began with, an element's lowest filling is that state's
route                          E (eV)         gap (eV)  moments (μB)
lowest of all                  -226934.92359  2.579     Er +3.00,+2.99,+2.99,+3.00,+2.99,-3.00
each element's lowest filling  -226934.92326  2.579     Er +3.00,+2.99,+2.99,+3.00,+2.99,+3.00
Our code's search              -226933.01285  1.127     Er -3.00,-2.99,+2.99,-3.00,-1.01,-3.00
U-ramping                      not converged            none

Unlike fillings after relaxation of the cell and atoms in r²SCAN+U+D4, polymorph S639. The spin orders are calculated on filling 2
state      atoms  volume (Å³ an atom)  space group  E (eV)         gap (eV)  moments (μB)
filling 1  58     35.4                 P1           -226939.85703  2.564     Er +3.00,+2.99,+2.99,+3.00,+2.99,+3.00
filling 2  58     35.398               P1           -226939.85716  2.563     Er +3.00,+2.99,+2.99,+3.00,+2.99,+3.00

The primitive cell to which the supercells and wavevectors below refer, and its spins, polymorph S639
a =  11.1416  -0.0091  -0.0673  (Å; length 11.142)
b =  -4.1923  10.7580   0.0019  (Å; length 11.546)
c =  -0.9954  -2.6120  17.1459  (Å; length 17.372)
element  fractional position   moment (μB)
Er       0.7640 0.2739 0.0373  +3.00
Er       0.4059 0.1514 0.9037  +2.99
Er       0.3974 0.1151 0.6566  +2.99
Er       0.2576 0.7623 0.5026  +3.00
Er       0.9010 0.6601 0.3794  +2.99
Er       0.9348 0.6453 0.1399  +3.00

Collinear spin orders in r²SCAN+U, polymorph S639, with the occupation matrices held (which in tests changed such energies by up to about a third): the lowest 14 of 34, each against parallel spins in its own supercell (rows of the matrix on the primitive cell)
supercell    spins         above parallel (meV a primitive cell)  gap (eV)
100/010/001  ududud        -0.671                                 2.56
100/011/002  uudduddduudu  -0.671                                 2.56
101/010/002  uuduuddduddu  -0.668                                 2.56
100/010/001  uduuud        -0.596                                 2.56
101/011/002  uudddddduuuu  -0.533                                 2.56
101/011/002  uuuuuddddddu  -0.519                                 2.56
100/010/001  udddud        -0.508                                 2.56
100/010/001  uduudu        -0.492                                 2.56
100/010/001  ududdd        -0.470                                 2.56
100/010/001  uuduud        -0.465                                 2.56
200/010/001  udddudduuudu  -0.444                                 2.56
100/010/001  ududdu        -0.442                                 2.56
100/010/001  uddudd        -0.386                                 2.56
100/010/001  uuudud        -0.381                                 2.56

The order that is called the lowest from here on, polymorph S639
ududud in 100/010/001

Heisenberg fit, E = −Σ J s·s′ over pairs of unit spins within 8.75 Å, polymorph S639: 34 orders, rms energy 0.402 meV, rms miss of an order that is left out 0.002 meV
pair   distance (Å)  pairs a cell  J (meV)  error (meV)
Er–Er  4.08–4.08     1             -0.032   0.000
Er–Er  4.12–4.12     1             -0.082   0.000
Er–Er  4.15–4.15     1             -0.071   0.000
Er–Er  4.19–4.19     1             -0.068   0.000
Er–Er  4.25–4.25     1             -0.075   0.000
Er–Er  4.29–4.29     1             -0.006   0.000
Er–Er  6.72–6.72     1             0.000    0.000
Er–Er  6.78–6.78     1             -0.001   0.000
Er–Er  7.13–7.14     2             0.000    0.000
Er–Er  7.21–7.21     1             0.000    0.000
Er–Er  7.56–7.56     1             -0.000   0.000
Er–Er  8.04–8.05     2             -0.000   0.000
Er–Er  8.20–8.20     1             0.000    0.000
Er–Er  8.50–8.50     1             -0.001   0.000

Our DFT code, HSE06, polymorph S639, the lowest order, run in supercell 100/011/002
Crystal: 116 atoms, lattice volume = 4106.163 Å³
Magnetization: 0.0000 μB (554.0000 up, 554.0000 down)
Absolute magnetization: 36.4299 μB (∫|ρ↑−ρ↓|, with the PAW one-centre terms)
E sigma→0 (E₀):  -452953.875708 eV

Our DFT code, HSE06, polymorph S639, a rival (uudduddduudu in 100/011/002), run in supercell 100/011/002
Crystal: 116 atoms, lattice volume = 4106.163 Å³
Magnetization: 0.0000 μB (554.0000 up, 554.0000 down)
Absolute magnetization: 36.4295 μB (∫|ρ↑−ρ↓|, with the PAW one-centre terms)
E sigma→0 (E₀):  -452953.875708 eV

That rival above the lowest order, polymorph S639. It is the closest among the orders that fit one supercell with the lowest, kept their moments before the hybrid and differ from it in the fitted pairs' alignments. The hybrid's difference is rounded to a hundredth of a meV
functional  meV a primitive cell
r²SCAN+U    0.000
HSE06       -0.000

Classical Monte Carlo on the fitted couplings, without anisotropy, polymorph S639. The order parameter m is the root of the spins' share in their strongest wavevector, and the other columns are the largest cell's. χ is from the net moment's mean square with nothing subtracted, so in a cell with a net moment it grows with the cell
T (K)   m, 384 spins  m, 1152 spins  m, 3600 spins  C (k_B a spin)  χ (μB/T a spin)  net moment / saturation  wavevector
0.0119  0.645         0.758          0.723          1.16            2.72             0.002                    0.5 0 0.5
0.0158  0.512         0.638          0.502          0.99            2.42             0.002                    0.5 0 0.5
0.021   0.445         0.337          0.223          1.15            2.95             0.003                    0.3 0 0.667
0.0279  0.378         0.269          0.171          1.05            2.5              0.003                    0.4 0.1 0.5
0.037   0.368         0.214          0.140          1.09            2.64             0.003                    0 0.3 0.667
0.0492  0.321         0.207          0.125          0.84            2.6              0.004                    0.2 0 0.833

Peaks in that Monte Carlo, polymorph S639
spins  peak of m's variance (K)  maximum of smoothed C (K)  its height (k_B a spin)
384    0.01                      0.0119                     1.14
1152   0.02                      0.0427                     1.05
3600   0.02                      0.0119 (the coldest run)   1.12
peak of m's variance for 8 sets of couplings drawn from the fit's errors, each cooled through half as many temperatures, 384 spins (K): 0.02, 0.02, 0.02, 0.01, 0.02, 0.01, 0.01, 0.01
their standard deviation (K): 0.01
m at the lowest temperature (0.0119 K), from the smallest cell to the largest: 0.645, 0.758, 0.723
the largest cell's strongest wavevector at the 8 temperatures below the peak: 0.5 0 0.5 at 7; 0.4 0.1 0.5 at 1
its highest m there: 0.723

The lowest order after its own relaxation in r²SCAN+U+D4, polymorph S639
state         atoms  volume (Å³ an atom)  space group  E (eV)         gap (eV)  moments (μB)
lowest order  58     35.398               P1           -226939.85783  2.564     Er +3.00,-2.99,+2.99,-3.00,+2.99,-3.00



Our DFT code, the run with spin–orbit coupling, polymorph S639. Fully relativistic potentials give this energy a zero of its own.
  R²SCAN+U gives a shell that isn't half full too little orbital moment, in an f shell by several times, so its orbital and total
  moments here are unreliable
Magnetization: |M| = 0.0007 μB,  M = (-0.0000, +0.0007, +0.0001) μB
E sigma→0 (E₀):  -226607.383125 eV
--- Hubbard shell moments (per corrected site; Tr N in electrons; μ in μ_B) ---
  shell 0 (Er): Tr N=10.9941  μ_S=(+2.9058, +0.0000, +0.0001)  μ_L=(+0.9745, +0.0024, +0.0012)  μ=(+3.8803, +0.0024, +0.0013)
  shell 1 (Er): Tr N=10.9927  μ_S=(-2.9076, +0.0002, +0.0001)  μ_L=(-0.9788, +0.0005, +0.0033)  μ=(-3.8863, +0.0007, +0.0035)
  shell 2 (Er): Tr N=10.9930  μ_S=(+2.9066, -0.0001, -0.0000)  μ_L=(+0.9752, +0.0006, +0.0000)  μ=(+3.8818, +0.0005, -0.0000)
  shell 3 (Er): Tr N=10.9924  μ_S=(-2.9077, +0.0001, -0.0001)  μ_L=(-0.9752, +0.0004, -0.0019)  μ=(-3.8828, +0.0004, -0.0020)
  shell 4 (Er): Tr N=10.9952  μ_S=(+2.9056, +0.0001, +0.0001)  μ_L=(+0.9734, -0.0004, +0.0012)  μ=(+3.8791, -0.0003, +0.0013)
  (the other shells' lines are left out)

Our DFT code, high-frequency dielectric tensor by linear response in HSE06, polymorph S639, and the hybrid's share of exact exchange
  3.483    0.044    0.052
  0.044    3.516    0.033
  0.052    0.033    3.516
3 / trace = 3 / 10.515 = 0.285
Our DFT code warned that the k-mesh looks too coarse for this response.

On the structure relaxed in r2SCAN+EpsX+D4, polymorph S639 (58 atoms, P1, 35.428 Å³ an atom). The gaps are between the points of a coarse k-mesh, and so are upper limits
method and order                E (eV)         gap (eV)  net moment (μB)  moments (μB)
r2SCAN+EpsX+D4, lowest order    -226890.95892  4.516     0.0              Er +3.01,-3.00,+3.00,-3.01,+3.00,-3.01
r2SCAN+EpsX+D4, parallel spins  -226890.95835  4.512     18.0             Er +3.01,+3.00,+3.00,+3.01,+3.00,+3.01
HSE06+D4, lowest order          -226488.67278  3.383     0.0              Er +2.99,-2.99,+2.99,-2.99,+2.99,-2.99

The lowest order's own cell after that relaxation, and its moments over 0.3 μB, polymorph S639
a =  11.2643  -0.0720  -0.0913  (Å; length 11.265)
b =  -4.2989  10.7411   0.0668  (Å; length 11.570)
c =  -1.0292  -2.5077  17.0277  (Å; length 17.242)
element  fractional position   moment (μB)
Er       0.7621 0.2680 0.0379  +3.00
Er       0.4054 0.1426 0.9051  -3.00
Er       0.3996 0.1136 0.6555  +3.00
Er       0.2578 0.7616 0.5013  -3.00
Er       0.9028 0.6610 0.3776  +3.00
Er       0.9365 0.6442 0.1354  -3.01
